# A search for the first reaction for S9: VCo5F20

Its self-consistent runs, the preliminary ones and those for corrections included. Energies and band edges depend on the cutoff and k-points, and different programs and functionals share no zero
| Program | Functional | Cutoff (eV) | Cell | Å³/atom | k-points | Energy (eV) | Pressure (GPa) | Largest force (eV/Å) |
| --- | --- | --- | --- | --- | --- | --- | --- | --- |
| VASP | r2scan+rvv10 (spin) | 500 | Co2F6 | 10.287 | 13 | −61.10685 |  | 0.7741 |
| VASP | r2scan+rvv10 (spin) | 600 | Co2F6 | 11.210 | 16 | −61.63579 | 0.142 | 0.0008 |
| VASP | r2scan+rvv10 | 500 | Co2F6 | 11.210 | 24 | −61.06264 |  | 0.6143 |
| VASP | r2scan+rvv10 (spin) | 500 | Co2F6 | 11.210 | 24 | −61.56813 |  | 0.0113 |
| VASP | r2scan+rvv10 (spin) | 500 | Co2F6 | 11.210 | 24 | −61.91946 |  | 0.1611 |
| VASP | r2scan+rvv10 (spin) | 500 | Co4F12 | 11.210 | 36 | −123.59545 |  | 0.3190 |
| VASP | r2scan+rvv10 (spin) | 500 | Co2F6 | 11.210 | 28 | −61.56784 |  | 0.0105 |
| VASP | r2scan+rvv10 (spin) | 500 | Co4F12 | 11.210 | 12 | −123.51004 |  | 0.1701 |
| VASP | r2scan+rvv10 (spin) | 500 | Co4F12 | 11.210 | 36 | −123.82181 |  | 0.6483 |
| VASP | r2scan+rvv10 (spin) | 500 | Co4F12 | 11.210 | 31 | −123.52219 |  | 0.2029 |
| VASP | r2scan+rvv10 (spin) | 600 | Co4F12 | 11.358 | 12 | −124.18836 | −0.048 | 0.0091 |
| VASP | r2scan+rvv10 (spin) | 500 | V8F40 | 13.393 | 5 | −380.37592 |  | 0.5050 |
| VASP | r2scan+rvv10 | 600 | V8F40 | 12.939 | 4 | −380.45086 | −0.016 | 0.0165 |
| VASP | r2scan+rvv10 | 600 | V8F40 | 12.939 | 15 | −380.45245 | −0.009 | 0.0163 |
| VASP | r2scan+rvv10 (spin) | 500 | Co2F4 | 11.497 | 15 | −52.60807 |  | 0.0046 |
| VASP | r2scan+rvv10 (spin) | 600 | Co2F4 | 11.430 | 12 | −52.65727 | 0.070 | 0.0014 |
| VASP | r2scan+rvv10 | 500 | Co2F4 | 11.430 | 15 | −49.04604 |  | 0.0467 |
| VASP | r2scan+rvv10 (spin) | 500 | Co2F4 | 11.430 | 15 | −52.60680 |  | 0.0091 |
| VASP | r2scan+rvv10 (spin) | 500 | Co2F4 | 11.430 | 15 | −52.63915 |  | 0.0025 |
| VASP | r2scan+rvv10 (spin) | 500 | Co4F8 | 11.430 | 9 | −105.24031 |  | 0.0592 |
| VASP | r2scan+rvv10 (spin) | 500 | Co4F8 | 11.430 | 14 | −104.98935 |  | 0.1536 |
| VASP | r2scan+rvv10 (spin) | 500 | Co2F4 | 11.430 | 16 | −52.60465 |  | 0.0093 |
| VASP | r2scan+rvv10 (spin) | 500 | Co4F8 | 11.430 | 9 | −105.25382 |  | 0.1034 |
| VASP | r2scan+rvv10 (spin) | 500 | Co4F8 | 11.430 | 15 | −105.25309 |  | 0.0435 |
| VASP | r2scan+rvv10 (spin) | 600 | Co2F4 | 11.430 | 42 | −52.68891 | −0.208 | 0.0103 |
| VASP | r2scan+rvv10 (spin) | 500 | Co1Pt1F6 | 12.230 | 14 | −96.67390 |  | 0.1274 |
| VASP | r2scan+rvv10 (spin) | 600 | Co1Pt1F6 | 11.806 | 10 | −96.70458 | 0.000 | 0.0251 |
| VASP | r2scan+rvv10 | 500 | Co1Pt1F6 | 11.806 | 14 | −94.95056 |  | 1.1116 |
| VASP | r2scan+rvv10 (spin) | 500 | Co1Pt1F6 | 11.806 | 14 | −96.68759 |  | 0.0269 |
| VASP | r2scan+rvv10 (spin) | 500 | Co2Pt2F12 | 11.806 | 20 | −193.34865 |  | 0.0320 |
| VASP | r2scan+rvv10 (spin) | 500 | Co2Pt2F12 | 11.806 | 8 | −193.36472 |  | 0.0356 |
| VASP | r2scan+rvv10 (spin) | 600 | Co1Pt1F6 | 11.806 | 40 | −96.70442 | 0.044 | 0.0243 |
